# A pull to the peak of the stress for S11: Lu3B8Sb5O24

Its self-consistent runs, the preliminary ones and those for corrections included. Energies and band edges depend on the cutoff and k-points, and different programs and functionals share no zero. A gap that is reported also takes in k-points off these meshes
| Program | Functional | Cutoff (eV) | Cell | Å³/atom | k-points | Energy (eV) | Band edges on its mesh (eV) | Pressure (GPa) | Largest force (eV/Å) |
| --- | --- | --- | --- | --- | --- | --- | --- | --- | --- |
| Our DFT code | r2scan+rvv10 | 500 | Lu3Sb5B8O24 | 11.877 | 14 | −91634.55394 | 7.6139 11.7328 | −0.002 | 0.0058 |
| Our DFT code | r2scan+rvv10 | 500 | Lu3Sb5B8O24 | 11.877 | 42 | −91634.55396 | 7.6107 11.7216 | −0.002 | 0.0058 |
| Our DFT code | r2scan+rvv10 | 500 | Lu3Sb5B8O24 | 11.929 | 19 | −91634.54556 | 7.5223 11.6293 | −0.186 | 0.0020 |
| Our DFT code | r2scan+rvv10 | 500 | Lu3Sb5B8O24 | 12.048 | 19 | −91634.53315 | 7.3337 11.4970 | −0.788 | 0.0018 |
| Our DFT code | r2scan+rvv10 | 500 | Lu3Sb5B8O24 | 12.048 | 19 | −91634.52584 | 7.3503 11.4608 | −0.952 | 0.0016 |
| Our DFT code | r2scan+rvv10 | 500 | Lu3Sb5B8O24 | 11.928 | 19 | −91634.52891 | 7.4993 11.6279 | −0.113 | 0.0012 |
| Our DFT code | r2scan+rvv10 | 500 | Lu3Sb5B8O24 | 11.928 | 19 | −91634.52558 | 7.5298 11.6195 | −0.241 | 0.0013 |
| Our DFT code | r2scan+rvv10 | 500 | Lu3Sb5B8O24 | 11.928 | 19 | −91634.52918 | 7.5360 11.6507 | −0.223 | 0.0019 |
| Our DFT code | r2scan+rvv10 | 500 | Lu3Sb5B8O24 | 11.930 | 19 | −91634.54576 | 7.5197 11.6316 | −0.178 | 0.0016 |
| Our DFT code | r2scan+rvv10 | 500 | Lu3Sb5B8O24 | 12.082 | 19 | −91634.43985 | 7.2767 11.3037 | −0.458 | 0.0007 |
| Our DFT code | r2scan+rvv10 | 500 | Lu3Sb5B8O24 | 12.111 | 19 | −91634.44052 | 7.2342 11.2724 | −0.600 | 0.0013 |
| Our DFT code | r2scan+rvv10 | 500 | Lu3Sb5B8O24 | 12.338 | 19 | −91634.15907 | 6.8909 10.7800 | −0.820 | 0.0007 |
| Our DFT code | r2scan+rvv10 | 500 | Lu3Sb5B8O24 | 12.368 | 19 | −91634.16077 | 6.8570 10.7511 | −0.982 | 0.0013 |
| Our DFT code | r2scan+rvv10 | 500 | Lu3Sb5B8O24 | 12.372 | 19 | −91634.16085 | 6.8524 10.7462 | −0.999 | 0.0016 |
| Our DFT code | r2scan+rvv10 | 500 | Lu3Sb5B8O24 | 12.619 | 19 | −91633.77400 | 6.5371 10.2781 | −1.092 | 0.0010 |
| Our DFT code | r2scan+rvv10 | 500 | Lu3Sb5B8O24 | 12.649 | 19 | −91633.77637 | 6.5025 10.2447 | −1.214 | 0.0011 |
| Our DFT code | r2scan+rvv10 | 500 | Lu3Sb5B8O24 | 12.654 | 19 | −91633.77656 | 6.4961 10.2370 | −1.233 | 0.0009 |
| Our DFT code | r2scan+rvv10 | 500 | Lu3Sb5B8O24 | 12.925 | 19 | −91633.52324 | 6.2718 10.1362 | −2.082 | 0.0104 |
| Our DFT code | r2scan+rvv10 | 500 | Lu3Sb5B8O24 | 12.710 | 19 | −91633.60615 | 6.4655 10.3517 | −1.506 | 0.0071 |
| Our DFT code | r2scan+rvv10 | 500 | Lu3Sb5B8O24 | 12.635 | 19 | −91633.62017 | 6.5674 10.4369 | −1.191 | 0.0098 |
| Our DFT code | r2scan+rvv10 | 500 | Lu3Sb5B8O24 | 12.617 | 19 | −91633.62166 | 6.5909 10.4717 | −1.097 | 0.0069 |
| Our DFT code | r2scan+rvv10 | 500 | Lu3Sb5B8O24 | 12.515 | 19 | −91633.97793 | 6.6648 10.4801 | −1.155 | 0.0010 |
| Our DFT code | r2scan+rvv10 | 500 | Lu3Sb5B8O24 | 12.639 | 19 | −91633.77389 | 6.6285 10.4904 | −1.504 | 0.0086 |
| Our DFT code | r2scan+rvv10 | 500 | Lu3Sb5B8O24 | 12.527 | 19 | −91633.78711 | 6.7322 10.6014 | −1.082 | 0.0105 |
| Our DFT code | r2scan+rvv10 | 500 | Lu3Sb5B8O24 | 12.512 | 19 | −91633.79172 | 6.7662 10.6221 | −1.010 | 0.0042 |
| Our DFT code | r2scan+rvv10 | 500 | Lu3Sb5B8O24 | 12.509 | 19 | −91633.79194 | 6.7716 10.6327 | −0.984 | 0.0098 |
| Our DFT code | r2scan+rvv10 | 500 | Lu3Sb5B8O24 | 12.585 | 19 | −91633.87897 | 6.5773 10.3556 | −1.206 | 0.0074 |
| Our DFT code | r2scan+rvv10 | 500 | Lu3Sb5B8O24 | 12.723 | 19 | −91633.79171 | 6.5678 10.4143 | −1.930 | 0.0080 |
| Our DFT code | r2scan+rvv10 | 500 | Lu3Sb5B8O24 | 12.507 | 19 | −91633.84930 | 6.7612 10.6339 | −1.154 | 0.0075 |
| Our DFT code | r2scan+rvv10 | 500 | Lu3Sb5B8O24 | 12.473 | 19 | −91633.86849 | 6.8406 10.6798 | −1.005 | 0.0051 |
| Our DFT code | r2scan+rvv10 | 500 | Lu3Sb5B8O24 | 12.457 | 19 | −91633.86948 | 6.8646 10.7093 | −0.915 | 0.0068 |
